# Inelastic neutron scattering: NaZn2AsSe, polymorph S306

The nominal charges in NaZn2AsSe are Na +1, Zn +2, As -3 and Se -2.

Inelastic neutron scattering of polymorph S306: peaks of a powder's coherent one-phonon spectrum at 20 K, from the learned potential's phonons, averaged over Q from 2 to 10 1/Å
A peak is a bin, 0.47 meV wide, that stands over three combined standard errors above the dip between it and any higher one. The search starts after the first bin that lies wholly above 0.1 THz, and at most the ten highest are listed.
| Energy (meV) | THz | S (fm² per meV and atom) | Standard error of S over ten batches of directions |
| --- | --- | --- | --- |
| 5.9 | 1.42 | 0.3608 | ±0.0091 |
| 9.2 | 2.22 | 0.2588 | ±0.0065 |
| 12.0 | 2.91 | 0.1539 | ±0.0064 |
| 15.8 | 3.82 | 0.1943 | ±0.0052 |
| 18.6 | 4.50 | 0.2856 | ±0.0066 |
| 21.0 | 5.07 | 0.1107 | ±0.0023 |
| 26.2 | 6.33 | 0.0663 | ±0.0025 |
| 34.2 | 8.26 | 0.0486 | ±0.0021 |

Limits and warnings
The bars cover the sampling alone. Incoherent scattering, absorption, scattering by several phonons and the modes' widths are left out, as is which Q and E an instrument can reach.
In S306 43% of the rms force at 600 K isn't harmonic, so its values at that temperature and above are rough.
No separate long-range electric term is added to the phonons, so the splitting of longitudinal from transverse optical modes is missing at Γ and rough near it.

Wall time and hardware
The phonons, the pair distributions and the neutron spectra together, in the learned potential, for S306 (15 atoms in the cell): 8 s on one H100 and 20 CPU cores, both shared with up to five other calculations.
